# Searches of neighbouring compositions: Li5H2NO2

DFT here is VASP in r²SCAN+rVV10. “The potential” is a learned interatomic potential.

Li7H3N2O2, as DFT relaxed it:
P-1; a 3.344, b 6.665, c 10.206, α 71.5, β 89.0, γ 88.9
Li 2i 0.255 0.515 0.746
Li 2i 0.766 0.000 0.274
Li 2i 0.745 0.750 0.747
Li 2i 0.749 0.380 0.491
Li 2i 0.264 0.380 0.004
Li 2i 0.251 0.130 0.492
Li 2i 0.744 0.266 0.722
H 2i 0.767 0.204 0.081
H 2i 0.000 0.833 0.081
H 2i 0.570 0.924 0.097
N 2i 0.242 0.690 0.865
N 2i 0.245 0.200 0.855
O 2i 0.258 0.928 0.386
O 2i 0.750 0.564 0.621
Li has 4 N/O at 1.92–2.22 Å; H has 1 N at 1.02 Å.

The relaxation of Li7H3N2O2 on the coarser k-mesh, printed by the script:
step   energy/eV  volume/Å³  force/(eV/Å)  pressure/GPa  cycles
   1  -169.52296    214.797        0.1475         0.384      11
   2  -169.51136    219.121        0.1517        -0.836      13
   3   -169.5222    215.682         0.147        -0.263       9
   4  -169.52509    215.892        0.0765        -0.285      11
   5   -169.5272    215.646        0.0146        -0.143       9

VASP's OSZICAR for Li7H3N2O2, on the final 7×4×3 k-mesh:
       N       E                     dE             d eps       ncg     rms          rms(c)
DAV:   1    -0.169573801741E+03   -0.16957E+03   -0.28435E+00  8128   0.130E+01    0.420E+00
DAV:   2    -0.169554375166E+03    0.19427E-01   -0.16338E-01  9928   0.275E+00    0.233E+00
DAV:   3    -0.169540899073E+03    0.13476E-01   -0.13874E-02  9936   0.107E+00    0.488E-01
DAV:   4    -0.169538789906E+03    0.21092E-02   -0.49891E-03 10304   0.536E-01    0.165E-01
DAV:   5    -0.169538367864E+03    0.42204E-03   -0.11285E-03 10224   0.216E-01    0.104E-01
DAV:   6    -0.169538211042E+03    0.15682E-03   -0.22211E-04 10656   0.130E-01    0.189E-02
DAV:   7    -0.169538216507E+03   -0.54656E-05   -0.12739E-04 10176   0.702E-02    0.144E-02
DAV:   8    -0.169538226571E+03   -0.10064E-04   -0.14500E-05  7640   0.246E-02    0.611E-03
DAV:   9    -0.169538229052E+03   -0.24802E-05   -0.15252E-06  5472   0.128E-02
   1 F= -.16953823E+03 E0= -.16953823E+03  d E =-.867840E-11

Li9H3N2O3, as DFT relaxed it:
P1; a 4.666, b 4.679, c 12.244, α 79.0, β 89.9, γ 89.7
Li 0.720 0.684 0.505
Li 0.292 0.785 0.281
Li 0.776 0.970 0.904
Li 0.276 0.876 0.094
Li 0.772 0.565 0.712
Li 0.772 0.066 0.712
Li 0.289 0.279 0.279
Li 0.776 0.877 0.095
Li 0.777 0.470 0.904
Li 0.772 0.279 0.288
Li 0.277 0.470 0.906
Li 0.776 0.376 0.095
Li 0.721 0.189 0.494
Li 0.292 0.066 0.718
Li 0.290 0.559 0.720
Li 0.772 0.779 0.288
Li 0.276 0.377 0.093
Li 0.276 0.969 0.906
H 0.162 0.740 0.575
H 0.165 0.319 0.424
H 0.374 0.948 0.438
H 0.103 0.068 0.576
H 0.373 0.385 0.561
H 0.101 0.647 0.423
N 0.019 0.868 0.608
N 0.020 0.478 0.391
N 0.537 0.366 0.618
N 0.537 0.985 0.381
O 0.528 0.766 0.812
O 0.528 0.579 0.188
O 0.027 0.673 0.000
O 0.027 0.268 0.809
O 0.027 0.078 0.191
O 0.526 0.173 0.000
Li has 4 N/O at 1.95–2.31 Å; H has 1 N at 1.02–1.03 Å.

The relaxation of Li9H3N2O3 on the coarser k-mesh, printed by the script:
step   energy/eV  volume/Å³  force/(eV/Å)  pressure/GPa  cycles
   1  -209.16855    261.221         0.182         0.445      12
   2  -209.15579     266.48        0.1902        -0.876      11
   3    -209.172    262.255        0.0473        -0.085      11
   4  -209.17234      262.8         0.093        -0.245      11
   5  -209.17322    262.415        0.0248        -0.053      11

VASP's OSZICAR for Li9H3N2O3, on the final 5×5×2 k-mesh:
       N       E                     dE             d eps       ncg     rms          rms(c)
DAV:   1    -0.209255267039E+03   -0.20926E+03   -0.34560E+00  6480   0.130E+01    0.459E+00
DAV:   2    -0.209222044911E+03    0.33222E-01   -0.29438E-01  7560   0.318E+00    0.269E+00
DAV:   3    -0.209185731709E+03    0.36313E-01   -0.21423E-02  7672   0.161E+00    0.562E-01
DAV:   4    -0.209178708953E+03    0.70228E-02   -0.14813E-02  7696   0.753E-01    0.209E-01
DAV:   5    -0.209176793108E+03    0.19158E-02   -0.25300E-03  7840   0.368E-01    0.173E-01
DAV:   6    -0.209175653177E+03    0.11399E-02   -0.64846E-04  8088   0.445E-01    0.640E-02
DAV:   7    -0.209175419214E+03    0.23396E-03   -0.10341E-03  7560   0.316E-01    0.319E-02
DAV:   8    -0.209175494660E+03   -0.75446E-04   -0.66805E-04  6992   0.160E-01    0.200E-02
DAV:   9    -0.209175509179E+03   -0.14519E-04   -0.15927E-05  5864   0.351E-02    0.124E-02
DAV:  10    -0.209175534612E+03   -0.25433E-04   -0.67712E-06  3920   0.179E-02    0.320E-03
DAV:  11    -0.209175532030E+03    0.25822E-05   -0.20044E-06  3656   0.125E-02
   1 F= -.20917553E+03 E0= -.20917553E+03  d E =-.231146E-42

Li8H4N2O3, as DFT relaxed it:
C2; a 17.839, b 3.203, c 4.665, α 90.0, β 102.8, γ 90.0
Li 4c 0.498 0.621 0.248
Li 4c 0.096 0.627 0.828
Li 4c 0.410 0.117 0.663
Li 4c 0.307 0.578 0.485
H 4c 0.280 0.244 0.926
H 4c 0.318 0.801 0.902
N 4c 0.195 0.574 0.213
O 2a 0.000 0.620 0.000
O 4c 0.408 0.619 0.421
Li has 4 N/O at 1.90–2.23 Å; H has 1 N at 1.02 Å.

The relaxation of Li8H4N2O3 on the coarser k-mesh, printed by the script:
step   energy/eV  volume/Å³  force/(eV/Å)  pressure/GPa  cycles
   1  -103.72222    129.555        0.1482         0.409       9
   2  -103.71523    132.163        0.1431         -0.77      14
   3  -103.72357     130.06        0.0481         -0.19      11
   4  -103.72317    129.984         0.073        -0.257      11
   5  -103.72522    130.012        0.0224        -0.105      11
   6  -103.72527    129.974        0.0095        -0.108      11

VASP's OSZICAR for Li8H4N2O3, on the final 7×5×3 k-mesh:
       N       E                     dE             d eps       ncg     rms          rms(c)
DAV:   1    -0.103746333575E+03   -0.10375E+03   -0.16305E+00  6304   0.117E+01    0.309E+00
DAV:   2    -0.103734499397E+03    0.11834E-01   -0.86049E-02  8424   0.243E+00    0.175E+00
DAV:   3    -0.103727345733E+03    0.71537E-02   -0.72968E-03  7600   0.949E-01    0.402E-01
DAV:   4    -0.103726327465E+03    0.10183E-02   -0.25880E-03  8360   0.405E-01    0.852E-02
DAV:   5    -0.103726124634E+03    0.20283E-03   -0.40876E-04  8328   0.142E-01    0.572E-02
DAV:   6    -0.103726036073E+03    0.88561E-04   -0.90052E-05  8264   0.975E-02    0.156E-02
DAV:   7    -0.103726025596E+03    0.10478E-04   -0.44097E-05  8080   0.510E-02    0.123E-02
DAV:   8    -0.103726028707E+03   -0.31116E-05   -0.69899E-06  5660   0.185E-02
   1 F= -.10372603E+03 E0= -.10372603E+03  d E =-.228194E-42

Li8H3NO4, as DFT relaxed it:
Aea2; a 4.664, b 4.664, c 23.200, α 90.0, β 90.0, γ 90.0
Li 8b 0.250 0.751 0.057
Li 8b 0.245 0.245 0.459
Li 8b 0.250 0.750 0.254
Li 8b 0.250 0.750 0.156
H 8b 0.119 0.119 0.380
H 4a 0.500 0.000 0.334
N 4a 0.500 0.500 0.408
O 4a 0.500 0.500 0.204
O 4a 0.500 0.500 0.007
O 4a 0.500 0.000 0.293
O 4a 0.500 0.000 0.106
Li has 4 N/O at 1.87–2.05 Å; H has 1 N/O at 0.96–1.02 Å.

The relaxation of Li8H3NO4 on the coarser k-mesh, printed by the script:
step   energy/eV  volume/Å³  force/(eV/Å)  pressure/GPa  cycles
   1  -199.70079    254.747        0.1536         0.468      12
   2  -199.69921    249.681         0.177         1.294      10
   3  -199.71508    252.357        0.0365         0.021      11

VASP's OSZICAR for Li8H3NO4, on the final 5×5×2 k-mesh:
       N       E                     dE             d eps       ncg     rms          rms(c)
DAV:   1    -0.199930798770E+03   -0.19993E+03   -0.32422E+00  4984   0.168E+01    0.410E+00
DAV:   2    -0.199890546128E+03    0.40253E-01   -0.92072E-01  5024   0.573E+00    0.313E+00
DAV:   3    -0.199759088750E+03    0.13146E+00   -0.68387E-02  5464   0.271E+00    0.726E-01
DAV:   4    -0.199728094399E+03    0.30994E-01   -0.51872E-02  5016   0.124E+00    0.513E-01
DAV:   5    -0.199723840445E+03    0.42540E-02   -0.12418E-02  5168   0.718E-01    0.231E-01
DAV:   6    -0.199717357605E+03    0.64828E-02   -0.30133E-03  5360   0.866E-01    0.722E-02
DAV:   7    -0.199717007207E+03    0.35040E-03   -0.34152E-03  4768   0.327E-01    0.536E-02
DAV:   8    -0.199717103968E+03   -0.96761E-04   -0.94727E-04  4888   0.163E-01    0.219E-02
DAV:   9    -0.199717093570E+03    0.10399E-04   -0.38247E-05  4744   0.492E-02    0.175E-02
DAV:  10    -0.199717113911E+03   -0.20341E-04   -0.70405E-06  3256   0.233E-02    0.497E-03
DAV:  11    -0.199717113412E+03    0.49840E-06   -0.31182E-06  2784   0.186E-02
   1 F= -.19971711E+03 E0= -.19971711E+03  d E =-.356032E-11

H3N, as DFT relaxed it:
P213; a 4.877, b 4.877, c 4.877, α 90.0, β 90.0, γ 90.0
H 12b 0.023 0.361 0.364
N 4a 0.035 0.035 0.035
H has 1 N at 1.02 Å.

The relaxation of H3N on the coarser k-mesh, printed by the script:
step  energy/eV  volume/Å³  force/(eV/Å)  pressure/GPa  cycles
   1  -82.39492    152.727         0.119        -0.969       7
   2   -82.4187    149.693        0.1262        -0.899       8
   3  -82.48217    141.375        0.1384        -0.624       9
   4  -82.53473    133.372        0.1438        -0.317       9
   5  -82.57431    125.676        0.0966        -0.192       9
   6   -82.5971    118.282        0.0698         -0.61       8
   7  -82.59759    115.034        0.0303        -0.034       8
   8  -82.60022    115.558        0.0742        -0.624       8
   9  -82.60195     116.17        0.0246         -0.33       9
  10  -82.60064    115.989        0.0103        -0.306       8

VASP's OSZICAR for H3N, on the final 5×5×5 k-mesh:
       N       E                     dE             d eps       ncg     rms          rms(c)
DAV:   1    -0.825997267001E+02   -0.82600E+02   -0.73508E-01  1056   0.744E+00    0.615E-01
DAV:   2    -0.826007771976E+02   -0.10505E-02   -0.20392E-02  1440   0.762E-01    0.344E-01
DAV:   3    -0.826011204553E+02   -0.34326E-03   -0.79617E-04  1392   0.165E-01    0.126E-01
DAV:   4    -0.826012037695E+02   -0.83314E-04   -0.10253E-04  1408   0.591E-02    0.964E-03
DAV:   5    -0.826012104363E+02   -0.66668E-05   -0.69838E-06  1520   0.140E-02    0.448E-03
DAV:   6    -0.826012115060E+02   -0.10696E-05   -0.10855E-06  1232   0.608E-03
   1 F= -.82601212E+02 E0= -.82601212E+02  d E =-.201319E-34

The lowest states of the two searches for Li9H3N2O3, in the potential:
group  atoms  Å³/atom  meV/atom
P1        34     7.68       0.0
P-1       34     7.67       1.1
C2        34     7.69       2.4
P21       34     7.79       3.1
P1        34     7.75       3.5
P1        17     7.73       6.6
P1        17     7.73       6.6
P1        34     7.76      13.9
P1        17     7.69      16.8
P1        17     7.73      20.3
P1        17     7.76      20.4
P1        17     7.76      20.7

The lowest of them:
P1; a 4.658, b 4.670, c 12.233, α 79.0, β 89.9, γ 89.7
Li 0.717 0.687 0.507
Li 0.293 0.785 0.281
Li 0.777 0.970 0.904
Li 0.277 0.876 0.094
Li 0.772 0.566 0.712
Li 0.772 0.066 0.712
Li 0.290 0.279 0.279
Li 0.777 0.875 0.095
Li 0.777 0.470 0.904
Li 0.772 0.278 0.288
Li 0.277 0.470 0.906
Li 0.778 0.375 0.095
Li 0.719 0.194 0.493
Li 0.292 0.066 0.719
Li 0.290 0.558 0.721
Li 0.772 0.779 0.287
Li 0.278 0.376 0.093
Li 0.277 0.969 0.906
H 0.165 0.742 0.576
H 0.169 0.323 0.423
H 0.371 0.946 0.437
H 0.098 0.069 0.576
H 0.371 0.383 0.563
H 0.094 0.648 0.423
N 0.020 0.867 0.609
N 0.020 0.477 0.391
N 0.537 0.366 0.618
N 0.537 0.985 0.381
O 0.528 0.766 0.812
O 0.529 0.579 0.187
O 0.028 0.673 0.000
O 0.027 0.268 0.809
O 0.028 0.077 0.191
O 0.527 0.173 0.000
Li has 4 N/O at 1.95–2.35 Å; H has 1 N at 1.02 Å.

The lowest states of the two searches for Li6H3NO3, in the potential:
group  atoms  Å³/atom  meV/atom
I4cm      26     7.99       0.0
P4bm      26     7.98       0.0
Cc        26     8.04       0.7
Cc        26     8.03       0.7
Cc        26     8.04       0.7
P1        39     8.02       1.2
Cm        39     8.02       1.2
Cm        13     8.02       1.2
Cm        13     8.01       1.2
P1        39     7.84       2.4
P1        39     7.83       2.5
P1        39     7.85       3.0

The lowest of them:
I4cm; a 4.687, b 4.687, c 18.907, α 90.0, β 90.0, γ 90.0
Li 8c 0.246 0.746 0.150
Li 8c 0.749 0.249 0.271
Li 8c 0.749 0.751 0.391
H 8c 0.381 0.119 0.054
H 4a 0.500 0.500 0.488
N 4b 0.500 0.000 0.089
O 4b 0.000 0.500 0.329
O 4a 0.500 0.500 0.438
O 4a 0.000 0.000 0.209
Li has 4 N/O at 1.87–2.05 Å; H has 1 N/O at 0.96–1.02 Å.

The lowest states of the two searches for Li8H4N2O3, in the potential:
group  atoms  Å³/atom  meV/atom
C2        17     7.62       0.0
P-1       17     7.67       1.9
P-1       17     7.64       7.8
P-1       17     7.64       7.8
C2        17     7.69      10.0
C2        17     7.64      14.3
P1        34     7.66      18.6
P1        34     7.76      19.7
P1        34     7.83      20.1
P1        34     7.62      21.1
P1        17     7.72      21.8
P1        34     7.71      21.9

The lowest of them:
C2; a 17.800, b 3.200, c 4.664, α 90.0, β 102.8, γ 90.0
Li 4c 0.498 0.619 0.248
Li 4c 0.095 0.625 0.825
Li 4c 0.410 0.116 0.665
Li 4c 0.308 0.577 0.484
H 4c 0.280 0.246 0.926
H 4c 0.317 0.802 0.898
N 4c 0.195 0.577 0.213
O 2a 0.000 0.619 0.000
O 4c 0.409 0.618 0.422
Li has 4 N/O at 1.89–2.24 Å; H has 1 N at 1.02 Å.

The lowest states of the two searches for Li7H2NO3, in the potential:
group  atoms  Å³/atom  meV/atom
P2        13     7.75       0.0
P2        13     7.75       0.0
C2        52     7.75       4.2
P1        26     7.75       4.2
P1        26     7.75       4.3
P1        13     7.65       9.8
C2/m      26     7.66      11.1
P1        26     7.69      11.9
P-1       26     7.66      12.7
C2        13     7.69      13.3
Cmmm      26     7.67      13.6
P-1       26     7.82      15.0

The lowest of them:
P2; a 3.196, b 4.637, c 6.805, α 90.0, β 91.7, γ 90.0
Li 2e 0.521 0.966 0.735
Li 2e 0.490 0.451 0.265
Li 1b 0.000 0.458 0.500
Li 1a 0.000 0.342 0.000
Li 1b 0.000 0.956 0.500
H 2e 0.744 0.809 0.029
N 1c 0.500 0.673 0.000
O 2e 0.013 0.206 0.734
O 1d 0.500 0.708 0.500
Li has 4 N/O at 1.92–2.26 Å; H has 1 N at 1.02 Å.

The lowest states of the two searches for Li8H3NO4, in the potential:
group  atoms  Å³/atom  meV/atom
Aea2      32     7.96       0.0
Aea2      32     7.96       0.0
P1        48     8.04       0.6
P1        48     8.00       0.8
P-1       32     8.00       1.0
Cm        48     7.98       1.3
P1        48     7.99       1.3
Cm        48     7.98       1.3
P1        48     7.84       2.3
P1        48     7.86       3.0
P-1       64     7.83       5.1
P-1       32     7.84       5.1

The lowest of them:
Aea2; a 4.655, b 4.655, c 23.512, α 90.0, β 90.0, γ 90.0
Li 8b 0.251 0.250 0.558
Li 8b 0.245 0.745 0.961
Li 8b 0.250 0.250 0.752
Li 8b 0.250 0.250 0.655
H 8b 0.120 0.619 0.884
H 4a 0.500 0.500 0.830
N 4a 0.500 0.000 0.911
O 4a 0.500 0.000 0.702
O 4a 0.500 0.000 0.509
O 4a 0.500 0.500 0.789
O 4a 0.500 0.500 0.605
Li has 4 N/O at 1.87–2.05 Å; H has 1 N/O at 0.96–1.02 Å.

The lowest states of the two searches for Li7H3N2O2, in the potential:
group  atoms  Å³/atom  meV/atom
P-1       28     7.67       0.0
P21       28     7.66       0.3
P-1       28     7.66       1.8
P21       28     7.65       1.8
Pm        56     7.67       4.1
P1        56     7.82       4.6
P1        14     7.71      13.5
P1        14     7.67      19.0
P1        14     7.70      20.5
P1        14     7.65      22.2
P1        28     7.75      23.2
P1        28     7.73      26.6

The lowest of them:
P-1; a 3.336, b 6.649, c 10.210, α 71.6, β 89.0, γ 88.8
Li 2i 0.255 0.515 0.746
Li 2i 0.765 0.999 0.275
Li 2i 0.745 0.749 0.747
Li 2i 0.750 0.380 0.490
Li 2i 0.264 0.381 0.004
Li 2i 0.251 0.130 0.492
Li 2i 0.744 0.267 0.721
H 2i 0.772 0.201 0.084
H 2i 0.002 0.831 0.083
H 2i 0.569 0.921 0.097
N 2i 0.243 0.690 0.865
N 2i 0.244 0.201 0.853
O 2i 0.258 0.928 0.387
O 2i 0.750 0.564 0.621
Li has 4 N/O at 1.92–2.24 Å; H has 1 N at 1.02 Å.
